# Phonons of Sr in DFT: Sr3Y13Al4

Calculated with VASP (r²SCAN+rVV10) and phonopy.

## The displacements

| Run | Atom | Displacement (Å) | Energy above the undisplaced cell (meV) | Restoring force over displacement (eV/Å²) | Electronic steps |
| --- | --- | --- | --- | --- | --- |
| 1 | Sr 1 | 0.0115 0.0115 0.0115 | 0.36 | 1.790 | 9 |
| 2 | Sr 1 | −0.0115 −0.0115 −0.0115 | 0.36 | 1.787 | 9 |

## The run that the report quotes

```
DAV:   3    -0.312909019378E+03    0.31855E-02   -0.27938E-01  1264   0.230E+00    0.493E+00
DAV:   4    -0.312908472504E+03    0.54687E-03   -0.11618E-01  1312   0.161E+00    0.126E+01
DAV:   5    -0.312904677310E+03    0.37952E-02   -0.27476E-02  1280   0.792E-01    0.123E+00
DAV:   6    -0.312904734705E+03   -0.57395E-04   -0.12230E-03  1416   0.143E-01    0.500E-01
DAV:   7    -0.312904752835E+03   -0.18129E-04   -0.11473E-04  1328   0.366E-02    0.909E-02
DAV:   8    -0.312904759359E+03   -0.65245E-05   -0.18229E-05  1104   0.195E-02    0.726E-02
DAV:   9    -0.312904759235E+03    0.12393E-06   -0.23373E-06  1032   0.746E-03
   1 F= -.31290476E+03 E0= -.31288446E+03  d E =-.405954E-01
```

```
  FREE ENERGIE OF THE ION-ELECTRON SYSTEM (eV)
  ---------------------------------------------------
  free  energy   TOTEN  =      -312.90475924 eV

  energy  without entropy=     -312.86416384  energy(sigma->0) =     -312.88446154
 POSITION                                       TOTAL-FORCE (eV/Angst)
 -----------------------------------------------------------------------------------
      0.01155      0.01155      0.01155        -0.020667     -0.020667     -0.020667
      0.00000      3.02768      3.02768         0.000268      0.005511      0.005511
      0.00000      6.05536      6.05536        -0.002332      0.000072      0.000072
     -0.00000      9.08304      9.08304         0.000245      0.005354      0.005354
      3.02768      0.00000      3.02768         0.005511      0.000268      0.005511
      3.02768      3.02768      6.05536         0.005354      0.005354      0.000245
      3.02768      6.05536      9.08304         0.000042      0.000267     -0.000004
     -3.02768      3.02768      6.05536        -0.000004      0.000042      0.000267
      6.05536      0.00000      6.05536         0.000072     -0.002332      0.000072
      6.05536      3.02768      9.08304         0.000267      0.000042     -0.000004
     -0.00000     -0.00000      6.05536         0.000072      0.000072     -0.002332
     -0.00000      3.02768      9.08304         0.000267     -0.000004      0.000042
      9.08304      0.00000      9.08304         0.005354      0.000245      0.005354
      3.02768     -3.02768      6.05536         0.000042     -0.000004      0.000267
      3.02768     -0.00000      9.08304        -0.000004      0.000267      0.000042
      3.02768      3.02768     12.11072         0.005511      0.005511      0.000268
 -----------------------------------------------------------------------------------
    total drift:                               -0.000042     -0.000042     -0.000042
```

## Frequencies at the wave vectors that the supercell holds, in THz

(−0.250, 0.000, 0.250): 1.35 2.36 2.65

(0.500, 0.500, −0.000): 2.40 2.40 3.24

Further known sources of error: the mesh of k-points or wave vectors.
